# A search for the first reaction for F1-1: Cd5Bi6PbO18F6

Its self-consistent runs, the preliminary ones and those for corrections included. Energies and band edges depend on the cutoff and k-points, and different programs and functionals share no zero
| Program | Functional | Cutoff (eV) | Cell | Å³/atom | k-points | Energy (eV) | Pressure (GPa) | Largest force (eV/Å) |
| --- | --- | --- | --- | --- | --- | --- | --- | --- |
| VASP | r2scan+rvv10 (spin) | 500 | O8 | 12.975 | 12 | −45.84282 |  | 0.6843 |
| VASP | r2scan+rvv10 (spin) | 600 | O8 | 16.455 | 12 | −46.56322 | 0.073 | 0.0369 |
| VASP | r2scan+rvv10 (spin) | 600 | O8 | 16.382 | 9 | −46.56355 | 0.006 | 0.0039 |
| VASP | r2scan+rvv10 | 500 | O8 | 16.382 | 9 | −40.87446 |  | 0.2180 |
| VASP | r2scan+rvv10 (spin) | 500 | O8 | 16.382 | 9 | −46.54379 |  | 0.1064 |
| VASP | r2scan+rvv10 (spin) | 500 | O8 | 16.382 | 9 | −46.54180 |  | 0.0977 |
| VASP | r2scan+rvv10 (spin) | 500 | O16 | 16.382 | 9 | −93.07049 |  | 0.0945 |
| VASP | r2scan+rvv10 (spin) | 500 | O16 | 16.382 | 10 | −93.08611 |  | 0.0902 |
| VASP | r2scan+rvv10 (spin) | 600 | O8 | 16.382 | 26 | −46.56329 | −0.103 | 0.0045 |
| VASP | r2scan+rvv10 (spin) | 500 | O8 | 12.975 | 24 | −45.84319 |  | 0.6848 |
| VASP | r2scan+rvv10 (spin) | 500 | O8 | 12.975 | 24 | −46.15198 |  | 0.6853 |
| VASP | r2scan+rvv10 (spin) | 500 | O16 | 12.975 | 22 | −92.15458 |  | 0.7489 |
| VASP | r2scan+rvv10 (spin) | 500 | Cd1F2 | 12.960 | 10 | −32.92834 |  | 0.0000 |
| VASP | r2scan+rvv10 | 600 | Cd1F2 | 12.898 | 8 | −32.92196 | −0.013 | 0.0000 |
| VASP | r2scan+rvv10 | 600 | Cd1F2 | 12.898 | 29 | −32.92253 | −0.048 | 0.0000 |
| VASP | r2scan+rvv10 (spin) | 500 | Cd8Bi4O18 | 13.874 | 7 | −528.67373 |  | 0.1068 |
| VASP | r2scan+rvv10 | 600 | Cd8Bi4O18 | 13.716 | 7 | −528.70293 | 0.042 | 0.0163 |
| VASP | r2scan+rvv10 (spin) | 500 | Cd8Bi4O18 | 13.716 | 10 | −528.70824 |  | 0.0151 |
| VASP | r2scan+rvv10 | 500 | Cd8Bi4O18 | 13.716 | 10 | −528.70824 |  | 0.0203 |
| VASP | r2scan+rvv10 | 600 | Cd8Bi4O18 | 13.716 | 19 | −528.70609 | −0.034 | 0.0227 |
| VASP | r2scan+rvv10 (spin) | 500 | Bi2O2F2 | 14.461 | 12 | −144.91643 |  | 0.0458 |
| VASP | r2scan+rvv10 | 600 | Bi2O2F2 | 14.320 | 9 | −144.91091 | −0.011 | 0.0057 |
| VASP | r2scan+rvv10 | 600 | Bi2O2F2 | 14.320 | 32 | −144.91186 | −0.003 | 0.0089 |
| VASP | r2scan+rvv10 (spin) | 500 | Cd4Pb2O8 | 13.456 | 12 | −253.37086 |  | 0.0620 |
| VASP | r2scan+rvv10 | 600 | Cd4Pb2O8 | 13.269 | 12 | −253.37929 | −0.004 | 0.0050 |
| VASP | r2scan+rvv10 | 600 | Cd4Pb2O8 | 13.269 | 38 | −253.39250 | 0.039 | 0.0064 |
| VASP | r2scan+rvv10 | 600 | Cd4Pb2O8 | 13.269 | 32 | −253.39234 | 0.037 | 0.0064 |
| VASP | r2scan+rvv10 | 600 | C1O2 | 650.000 | 1 | −25.19197 | −0.000 | 0.0070 |
| VASP | r2scan+rvv10 | 600 | C1O2 | 650.000 | 1 | −25.19197 | −0.000 | 0.0072 |
| VASP | r2scan+rvv10 (spin) | 500 | C4O8 | 17.268 | 4 | −101.83379 |  | 0.3835 |
| VASP | r2scan+rvv10 | 600 | C4O8 | 13.412 | 4 | −102.13509 | −0.075 | 0.0238 |
| VASP | r2scan+rvv10 | 600 | C4O8 | 13.446 | 4 | −102.13466 | −0.008 | 0.0006 |
| VASP | r2scan+rvv10 | 600 | C4O8 | 13.446 | 15 | −102.13500 | −0.185 | 0.0004 |
| VASP | r2scan+rvv10 (spin) | 500 | C4O8 | 14.733 | 6 | −102.00402 |  | 0.3249 |
| VASP | r2scan+rvv10 | 600 | C4O8 | 13.441 | 4 | −102.13432 | −0.038 | 0.0099 |
| VASP | r2scan+rvv10 | 600 | C4O8 | 13.441 | 15 | −102.13514 | −0.208 | 0.0097 |
| VASP | r2scan+rvv10 (spin) | 500 | C2O4 | 14.759 | 18 | −50.96311 |  | 0.3321 |
| VASP | r2scan+rvv10 | 600 | C2O4 | 13.429 | 15 | −51.01568 | −0.078 | 0.0307 |
| VASP | r2scan+rvv10 | 600 | C2O4 | 13.429 | 60 | −51.01582 | −0.233 | 0.0301 |
| VASP | r2scan+rvv10 (spin) | 500 | Cd2C2O6 | 11.481 | 10 | −109.19623 |  | 0.1426 |
| VASP | r2scan+rvv10 | 600 | Cd2C2O6 | 11.331 | 5 | −109.22863 | −0.019 | 0.0063 |
| VASP | r2scan+rvv10 | 600 | Cd2C2O6 | 11.331 | 28 | −109.22866 | −0.028 | 0.0064 |
| VASP | r2scan+rvv10 (spin) | 500 | Bi7O5F11 | 14.936 | 8 | −516.44507 |  | 0.0790 |
| VASP | r2scan+rvv10 | 600 | Bi7O5F11 | 14.573 | 6 | −516.48185 | 0.081 | 0.0110 |
| VASP | r2scan+rvv10 | 600 | Bi7O5F11 | 14.573 | 23 | −516.48243 | 0.036 | 0.0110 |
